# A search under pressure: Sr2CdSi6Pb3O18

DFT here is VASP in r²SCAN+rVV10.

S55 at 5 GPa, as DFT relaxed it:
P1; a 6.678, b 6.732, c 9.390, α 87.3, β 71.0, γ 75.8
Sr 0.149 0.333 0.912
Sr 0.653 0.863 0.898
Cd 0.331 0.200 0.231
Si 0.887 0.075 0.195
Si 0.238 0.735 0.193
Si 0.142 0.828 0.909
Si 0.670 0.372 0.885
Si 0.941 0.146 0.592
Si 0.541 0.463 0.619
Pb 0.092 0.599 0.563
Pb 0.680 0.546 0.254
Pb 0.506 0.994 0.541
O 0.988 0.873 0.280
O 0.785 0.329 0.521
O 0.637 0.184 0.284
O 0.063 0.695 0.813
O 0.299 0.535 0.285
O 0.184 0.120 0.482
O 0.028 0.243 0.174
O 0.446 0.647 0.526
O 0.917 0.985 0.025
O 0.905 0.245 0.761
O 0.226 0.667 0.030
O 0.507 0.231 0.962
O 0.374 0.319 0.656
O 0.847 0.945 0.626
O 0.419 0.863 0.167
O 0.736 0.496 0.996
O 0.312 0.959 0.824
O 0.573 0.541 0.772
Sr has 8 O at 2.38–2.78 Å; Cd has 6 O at 2.21–2.44 Å; Si has 4 O at 1.59–1.68 Å; Pb has 5 or 6 O at 2.32–2.68 Å.

VASP's OSZICAR for S55 at 5 GPa, and the stress from its OUTCAR, to which the script adds a correction for the finite basis (the Pulay stress):
       N       E                     dE             d eps       ncg     rms          rms(c)
DAV:   1    -0.462397696816E+03   -0.46240E+03   -0.95214E+00 11752   0.244E+01    0.170E+01
DAV:   2    -0.462162647106E+03    0.23505E+00   -0.11343E+00 13008   0.947E+00    0.113E+01
DAV:   3    -0.462154206864E+03    0.84402E-02   -0.46870E-01 13376   0.615E+00    0.158E+00
DAV:   4    -0.462131386511E+03    0.22820E-01   -0.15727E-01 12864   0.359E+00    0.110E+00
DAV:   5    -0.462133292219E+03   -0.19057E-02   -0.48541E-02 13216   0.102E+00    0.341E-01
DAV:   6    -0.462131997990E+03    0.12942E-02   -0.75506E-03 13104   0.738E-01    0.422E-01
DAV:   7    -0.462132101508E+03   -0.10352E-03   -0.25497E-03 12744   0.241E-01    0.116E-01
DAV:   8    -0.462131916738E+03    0.18477E-03   -0.32386E-04 12264   0.202E-01    0.672E-02
DAV:   9    -0.462131928960E+03   -0.12222E-04   -0.53224E-04 12584   0.121E-01    0.648E-02
DAV:  10    -0.462131922275E+03    0.66853E-05   -0.28266E-05  7144   0.514E-02
   1 F= -.46213192E+03 E0= -.46213192E+03  d E =-.178024E-43
  in kB      48.71042    48.68277    48.30473    -0.01892     0.19550    -0.00512
  external pressure =       48.57 kB  Pullay stress =        0.00 kB

S1482 at 5 GPa, as DFT relaxed it:
P1; a 6.675, b 6.868, c 10.950, α 72.2, β 72.9, γ 61.0
Sr 0.718 0.742 0.781
Sr 0.055 0.074 0.785
Cd 0.233 0.236 0.280
Si 0.827 0.403 0.529
Si 0.645 0.065 0.033
Si 0.070 0.898 0.531
Si 0.914 0.323 0.033
Si 0.547 0.156 0.527
Si 0.389 0.571 0.032
Pb 0.908 0.885 0.281
Pb 0.385 0.410 0.776
Pb 0.558 0.583 0.280
O 0.651 0.539 0.034
O 0.807 0.935 0.527
O 0.891 0.540 0.388
O 0.325 0.732 0.896
O 0.583 0.927 0.174
O 0.785 0.473 0.662
O 0.872 0.102 0.035
O 0.039 0.145 0.540
O 0.229 0.846 0.394
O 0.703 0.988 0.900
O 0.997 0.280 0.165
O 0.122 0.744 0.671
O 0.426 0.319 0.026
O 0.597 0.374 0.523
O 0.467 0.201 0.394
O 0.049 0.372 0.889
O 0.235 0.620 0.171
O 0.404 0.110 0.668
Sr has 8 O at 2.38–2.72 Å; Cd has 5 O at 2.15–2.55 Å; Si has 4 O at 1.58–1.67 Å; Pb has 6 or 7 O at 2.32–2.81 Å.

VASP's OSZICAR for S1482 at 5 GPa, and the stress from its OUTCAR, to which the script adds a correction for the finite basis (the Pulay stress):
       N       E                     dE             d eps       ncg     rms          rms(c)
DAV:   1    -0.461041442000E+03   -0.46104E+03   -0.57865E+00 10664   0.170E+01    0.155E+01
DAV:   2    -0.461032802613E+03    0.86394E-02   -0.38592E-01 12576   0.390E+00    0.987E+00
DAV:   3    -0.461029177240E+03    0.36254E-02   -0.17369E-01 12272   0.261E+00    0.193E+00
DAV:   4    -0.461019325005E+03    0.98522E-02   -0.49433E-02 12832   0.155E+00    0.917E-01
DAV:   5    -0.461019478806E+03   -0.15380E-03   -0.49231E-03 11928   0.374E-01    0.122E-01
DAV:   6    -0.461019415229E+03    0.63577E-04   -0.35831E-04 13816   0.182E-01    0.106E-01
DAV:   7    -0.461019416302E+03   -0.10738E-05   -0.20978E-04 12800   0.109E-01    0.601E-02
DAV:   8    -0.461019399750E+03    0.16552E-04   -0.96185E-05 11736   0.884E-02    0.233E-02
DAV:   9    -0.461019401688E+03   -0.19373E-05   -0.12872E-05  6000   0.281E-02
   1 F= -.46101940E+03 E0= -.46101940E+03  d E =-.999853E-41
  in kB      48.55185    48.43910    48.99465    -0.01105    -0.02510    -0.00674
  external pressure =       48.66 kB  Pullay stress =        0.00 kB

Cd2SiO4 at 5 GPa, as DFT relaxed it:
Fddd (origin choice 1); a 5.923, b 9.555, c 11.802, α 90.0, β 90.0, γ 90.0
Cd 16f 0.250 0.430 0.750
Si 8a 0.250 0.750 0.750
O 32h 0.594 0.144 0.824
Cd has 6 O at 2.18–2.40 Å; Si has 4 O at 1.63 Å.

VASP's OSZICAR for Cd2SiO4 at 5 GPa, and the stress from its OUTCAR, to which the script adds a correction for the finite basis (the Pulay stress):
       N       E                     dE             d eps       ncg     rms          rms(c)
DAV:   1    -0.172018510762E+03   -0.17202E+03   -0.25731E+00  6968   0.138E+01    0.346E+00
DAV:   2    -0.171997076177E+03    0.21435E-01   -0.11151E-01  6776   0.229E+00    0.239E+00
DAV:   3    -0.171994555870E+03    0.25203E-02   -0.21638E-02  7648   0.888E-01    0.870E-01
DAV:   4    -0.171994209167E+03    0.34670E-03   -0.22765E-03  6856   0.586E-01    0.136E-01
DAV:   5    -0.171994214850E+03   -0.56825E-05   -0.32071E-04  6320   0.138E-01    0.453E-02
DAV:   6    -0.171994209862E+03    0.49880E-05   -0.63994E-05  7184   0.550E-02    0.189E-02
DAV:   7    -0.171994216238E+03   -0.63760E-05   -0.71566E-06  3736   0.188E-02    0.531E-03
DAV:   8    -0.171994216180E+03    0.57507E-07   -0.18012E-06  3280   0.167E-02
   1 F= -.17199422E+03 E0= -.17199422E+03  d E =-.589040E-13
  in kB      48.35985    48.96250    48.91532     0.00000     0.00000     0.00000
  external pressure =       48.75 kB  Pullay stress =        0.00 kB

SrSiO3 at 5 GPa, as DFT relaxed it:
P21/c; a 7.344, b 5.942, c 13.241, α 90.0, β 117.5, γ 90.0
Sr 4e 0.248 0.095 0.164
Sr 4e 0.282 0.910 0.876
Si 4e 0.046 0.353 0.882
Si 4e 0.346 0.585 0.092
O 4e 0.182 0.932 0.456
O 4e 0.549 0.174 0.894
O 4e 0.801 0.075 0.341
O 4e 0.935 0.692 0.231
O 4e 0.903 0.867 0.043
O 4e 0.503 0.877 0.355
Sr has 7 or 8 O at 2.40–2.87 Å; Si has 4 O at 1.59–1.68 Å.

VASP's OSZICAR for SrSiO3 at 5 GPa, and the stress from its OUTCAR, to which the script adds a correction for the finite basis (the Pulay stress):
       N       E                     dE             d eps       ncg     rms          rms(c)
DAV:   1    -0.495737655658E+03   -0.49574E+03   -0.87429E+00  5480   0.141E+01    0.324E+01
DAV:   2    -0.495673111366E+03    0.64544E-01   -0.35649E-01  6384   0.373E+00    0.187E+01
DAV:   3    -0.495670943809E+03    0.21676E-02   -0.26196E-01  6080   0.185E+00    0.251E+00
DAV:   4    -0.495661185010E+03    0.97588E-02   -0.55532E-02  6432   0.126E+00    0.162E+00
DAV:   5    -0.495661610724E+03   -0.42571E-03   -0.40874E-03  5928   0.254E-01    0.356E-01
DAV:   6    -0.495661573358E+03    0.37366E-04   -0.32888E-04  6040   0.122E-01    0.112E-01
DAV:   7    -0.495661590446E+03   -0.17089E-04   -0.10020E-04  5720   0.383E-02    0.484E-02
DAV:   8    -0.495661586608E+03    0.38387E-05   -0.25558E-05  3616   0.484E-02
   1 F= -.49566159E+03 E0= -.49566159E+03  d E =-.425147E-29
  in kB      48.36575    47.59378    47.80402     0.00000     0.00000    -0.00049
  external pressure =       47.92 kB  Pullay stress =        0.00 kB

SiO2 at 5 GPa, as DFT relaxed it:
P42/mnm; a 4.152, b 4.152, c 2.661, α 90.0, β 90.0, γ 90.0
Si 2b 0.500 0.500 0.000
O 4f 0.195 0.195 0.000
Si has 6 O at 1.75–1.79 Å.

VASP's OSZICAR for SiO2 at 5 GPa, and the stress from its OUTCAR, to which the script adds a correction for the finite basis (the Pulay stress):
       N       E                     dE             d eps       ncg     rms          rms(c)
DAV:   1    -0.581609691133E+02   -0.58161E+02   -0.76355E-01  3768   0.924E+00    0.197E+00
DAV:   2    -0.581404783425E+02    0.20491E-01   -0.60720E-02  5120   0.291E+00    0.189E+00
DAV:   3    -0.581390379139E+02    0.14404E-02   -0.99790E-03  5080   0.755E-01    0.898E-01
DAV:   4    -0.581390781647E+02   -0.40251E-04   -0.92078E-04  5200   0.438E-01    0.209E-01
DAV:   5    -0.581390536746E+02    0.24490E-04   -0.21940E-04  5192   0.116E-01    0.703E-02
DAV:   6    -0.581390610722E+02   -0.73977E-05   -0.14469E-05  4216   0.288E-02    0.106E-02
DAV:   7    -0.581390601250E+02    0.94725E-06   -0.14414E-06  2680   0.215E-02
   1 F= -.58139060E+02 E0= -.58139060E+02  d E =-.593994E-21
  in kB      45.39702    45.39702    45.43227    -0.00000     0.00000     0.00000
  external pressure =       45.41 kB  Pullay stress =        0.00 kB
